# Thermal expansion and heat capacity: Fr5Hg, polymorph S142

Fr5Hg is treated as an alloy, with no charges.

Thermal expansion and heat capacity of polymorph S142, from harmonic phonons in PET-MAD
| T (K) | Heat capacity at a fixed cell (J/(K mol of atoms)) | Vibrational entropy (J/(K mol of atoms)) |
| --- | --- | --- |
| 50 | 22.94 | 32.11 |
| 100 | 24.38 | 48.60 |
| 150 | 24.66 | 58.55 |
| 200 | 24.77 | 65.67 |
| 250 | 24.82 | 71.20 |
| 300 | 24.84 | 75.73 |
| 350 | 24.86 | 79.56 |
| 400 | 24.87 | 82.88 |
| 450 | 24.88 | 85.81 |
| 500 | 24.88 | 88.43 |
| 600 | 24.89 | 92.96 |
| 700 | 24.89 | 96.80 |
| 800 | 24.89 | 100.13 |
| 900 | 24.90 | 103.06 |
| 1000 | 24.90 | 105.68 |

Limits and warnings
Polymorph S142's thermal expansion couldn't be calculated. To first order, warming to 300 K would strain it by 3.0% in the mean and 10.4% along one direction, and that theory is used only up to 1.7% and 3%. On the 24×24×2 mesh that gives the expansion, which can miss softer modes between its points, its lowest interpolated branch reaches 0.05 THz, and so soft a branch can make the strains from warming far too large.
For these phonons DFT's structure of S142 was relaxed afresh in PET-MAD, which changed it by 12.9% in volume and up to 0.67 Å in an atom's place. The phonons are those of the result, which can differ from the search's structure too.
In S142 62% of the rms force at 100 K isn't harmonic, so its values at that temperature and above are rough.
Values above room temperature assume that the phase survives. The electrons' heat capacity is left out.

Potential
The potential here is PET-MAD (pet-mad-s v1.6.0), an open one that learned r²SCAN and covers these elements. It has no spin–orbit coupling, and no bar covers that. Fr is given a mass of 223.02, and the heat and damage of radioactive decay are left out.

Wall time and hardware
The relaxation and the phonons at rest, under strain and at each volume, with their tests, in PET-MAD, for S142 (12 atoms in the cell): 245 s on 60 CPU cores, of which the potential used 32.
